# The study of self-trapping for F1-1: TaVAu2O6

Its other runs
| Program | Run | Functional | Cutoff or basis | Atoms | k-mesh | Energy (eV) | Levels round the gap (eV) |
| --- | --- | --- | --- | --- | --- | --- | --- |
| VASP | supercell | pbesol | 300 eV | 80 | one point | −630.84633 | 3.906 3.943 5.035 5.085 |
| VASP | supercell | r2scan+rvv10 | 420 eV | 80 | one point | −1735.12403 | 3.538 3.570 4.855 4.890 |
| VASP | supercell distorted for a carrier | pbesol | 300 eV | 80 | one point | −630.43834 | 3.897 3.923 4.769 4.876 |
| VASP | supercell distorted for a carrier | pbesol | 300 eV | 80 | one point | −630.74714 | 3.889 3.907 4.948 5.049 |
| VASP | supercell distorted for a carrier | pbesol | 300 eV | 80 | one point | −630.69795 | 3.877 3.909 4.985 5.046 |
| VASP | supercell distorted for a carrier | pbesol | 300 eV | 80 | one point | −630.79832 | 3.885 3.919 4.985 5.048 |
| VASP | supercell distorted for a carrier | r2scan+rvv10 | 420 eV | 80 | one point | −1734.92763 | 3.525 3.558 4.642 4.810 |
| VASP | supercell | pbesol | 300 eV | 80 | one point | −630.84628 | 3.906 3.943 5.035 5.085 |
| VASP | supercell distorted for a carrier | pbesol | 300 eV | 80 | one point | −630.62969 | 3.888 3.924 4.922 4.992 |
| VASP | supercell distorted for a carrier | pbesol | 300 eV | 80 | one point | −630.62924 | 3.900 3.922 4.911 5.028 |
| VASP | supercell distorted for a carrier | pbesol | 300 eV | 80 | one point | −630.63151 | 3.895 3.923 4.924 5.003 |
| VASP | supercell distorted for a carrier | pbesol | 300 eV | 80 | one point | −630.62622 | 3.898 3.927 4.906 5.016 |
| VASP | supercell distorted for a carrier | pbesol | 300 eV | 80 | one point | −630.74731 | 3.895 3.917 4.949 5.051 |
| VASP | supercell distorted for a carrier | pbesol | 300 eV | 80 | one point | −630.75427 | 3.891 3.918 4.960 5.039 |
| VASP | supercell distorted for a carrier | r2scan+rvv10 | 420 eV | 80 | one point | −1735.02627 | 3.523 3.558 4.774 4.834 |
